# Thermal conductivity of the lattice: KRbAgSn3F9, polymorph S274

The nominal charges in KRbAgSn3F9 are K +1, Rb +1, Ag +1, Sn +2 and F -1.

Thermal conductivity of the lattice of polymorph S274, from three-phonon and isotope scattering in the learned potential (phono3py, relaxation times, with the terms between branches)
| T (K) | Mean over directions (W/(m K)) | Share from coherence between branches |
| --- | --- | --- |
| 100 | 0.646 | 37% |
| 200 | 0.580 | 59% |
| 300 | 0.558 | 69% |
| 600 | 0.522 | 82% |
| 900 | 0.506 | 87% |

At 300 K, in W/(m K)
| Mean | Error bar | Along a | Along b | Along c | Mean with 30 nm grains |
| --- | --- | --- | --- | --- | --- |
| 0.56 | ±0.05 | 0.434 | 0.803 | 0.438 | 0.541 |

Sources of the error bar of S274, added in quadrature
| Source | Arithmetic | Change (W/(m K)) |
| --- | --- | --- |
| Mesh, carried on to an endless one | (0.558 − 0.537)/(∛(192/72) − 1) | 0.054 |
| Range of the constants | 0.540 − 0.537 | 0.003 |

Diffusivity κ/C and effusivity √(κC) of S274, from the mean conductivity and the harmonic heat capacity
| T (K) | κ (W/(m K)) | C (MJ/(m³ K)) | Diffusivity (mm²/s) | Effusivity (W √s/(m² K)) |
| --- | --- | --- | --- | --- |
| 100 | 0.646 | 1.34 | 0.484 | 930 |
| 300 | 0.558 | 2.01 | 0.277 | 1060 |
| 600 | 0.522 | 2.17 | 0.240 | 1070 |

The modes of S274 at 300 K, with medians weighted by the heat carried as particles
| Median frequency (THz) | Speed (km/s) | Lifetime (ps) | Mean free path (nm) |
| --- | --- | --- | --- |
| 1.5 | 1.23 | 0.94 | 0.98 |

Anharmonicity of S274
| T (K) | Width ÷ frequency, capped at 100%, mean by heat capacity | Heat capacity in overdamped modes | Anharmonic share of the rms force |
| --- | --- | --- | --- |
| 100 | 3.9% | 0.0% | 28% |
| 300 | 10.3% | 0.0% | 52% |
| 600 | 19.8% | 0.1% | 63% |

Limits and warnings
The bar is the mean's alone, and covers the mesh and the range of the third-order constants, but those constants weren't tested against DFT for S274. It doesn't cover the harmonic supercell's size, four-phonon scattering, the shift of frequencies with temperature or defects, which may matter more.
In S274 the modes' widths at 300 K average 10% of their frequencies, counting none as over 100%, and modes wider than their frequency hold 0.0% of the heat capacity. The theory takes the widths to be small, so the value is far rougher than its bar.
In S274 52% of the rms force at 300 K isn't harmonic, so its values at that temperature and above are rough.
No separate long-range electric term is added to the phonons, so the splitting of longitudinal from transverse optical modes is missing at Γ and rough near it.
The values are for a perfect crystal, and assume that the phase survives at each temperature.

Wall time and hardware
The test of anharmonicity, the third-order constants and phono3py's three runs, in the learned potential, for S274 (30 atoms in the cell): 732 s on one H100 and 20 CPU cores, both shared with up to five other calculations.




Further known sources of error: the Lorentzian lines, which overstate the terms between branches.